# Phonons of Pb in DFT: Yb4Pb3Se3N12

Calculated with VASP (r²SCAN+rVV10) and phonopy.

## The displacements

| Run | Atom | Displacement (Å) | Energy above the undisplaced cell (meV) | Restoring force over displacement (eV/Å²) | Electronic steps |
| --- | --- | --- | --- | --- | --- |
| 1 | Pb 1 | 0.0068 −0.0119 −0.0146 | 0.44 | 2.167 | 11 |
| 2 | Pb 10 | 0.0068 −0.0119 −0.0146 | 0.41 | 2.005 | 11 |
| 3 | Pb 1 | −0.0068 0.0119 0.0146 | 0.44 | 2.171 | 11 |
| 4 | Pb 10 | −0.0068 0.0119 0.0146 | 0.41 | 1.982 | 11 |

## The run that the report quotes

```
DAV:   5    -0.200072819181E+04   -0.13584E-02   -0.34539E-03 11184   0.377E-01    0.396E-02
DAV:   6    -0.200072820296E+04   -0.11158E-04   -0.32548E-04 12824   0.155E-01    0.152E-02
DAV:   7    -0.200072827271E+04   -0.69746E-04   -0.70886E-05 11456   0.746E-02    0.864E-03
DAV:   8    -0.200072827686E+04   -0.41509E-05   -0.13352E-05 10536   0.277E-02    0.427E-03
DAV:   9    -0.200072826962E+04    0.72437E-05   -0.19343E-06  5520   0.130E-02    0.105E-03
DAV:  10    -0.200072826696E+04    0.26541E-05   -0.10129E-06  5496   0.734E-03    0.707E-04
DAV:  11    -0.200072826777E+04   -0.80532E-06   -0.33265E-07  5448   0.577E-03
   1 F= -.20007283E+04 E0= -.20006983E+04  d E =-.598779E-01
```

```
  FREE ENERGIE OF THE ION-ELECTRON SYSTEM (eV)
  ---------------------------------------------------
  free  energy   TOTEN  =     -2000.72826777 eV

  energy  without entropy=    -2000.66838989  energy(sigma->0) =    -2000.69832883
 POSITION                                       TOTAL-FORCE (eV/Angst)
 -----------------------------------------------------------------------------------
      0.00684     -0.01185     -5.65941        -0.012908      0.022297      0.035270
     -7.06534      0.00000     -5.64483         0.004417     -0.000587     -0.000407
     -3.53267      0.00000     -5.64483         0.003832      0.000173      0.000491
      3.53267     -6.11876     -5.64483         0.004196     -0.006734      0.000504
     -3.53267     -6.11876     -5.64483        -0.002666     -0.003226      0.000640
     -0.00000     -6.11876     -5.64483        -0.000606      0.001199     -0.001749
      1.76633     -3.05938     -5.64483         0.004938     -0.006616      0.000351
     -5.29900     -3.05938     -5.64483        -0.001260      0.001706     -0.001491
     -1.76634     -3.05938     -5.64483        -0.002633     -0.003078      0.001326
     -5.29901     -7.13855     -2.82242        -0.000594     -0.005533     -0.008226
     -1.76634     -7.13855     -2.82242        -0.000696      0.000403      0.000119
      1.76633     -7.13855     -2.82242         0.001476     -0.000579     -0.000432
     -7.06534     -4.07917     -2.82242         0.000430      0.000510      0.002017
     -3.53267     -4.07917     -2.82242        -0.000168      0.000635      0.002931
     -0.00000     -4.07917     -2.82242        -0.000432      0.000088      0.000590
     -8.83167     -1.01979     -2.82242        -0.002553      0.001105     -0.001814
     -5.29901     -1.01979     -2.82242         0.000288     -0.000758      0.001246
     -1.76634     -1.01979     -2.82242         0.003270      0.002222     -0.005260
      0.00000      0.00000      0.00000         0.000379      0.000333      0.001963
     -7.06534      0.00000      0.00000        -0.000422     -0.000653     -0.001561
     -3.53267      0.00000      0.00000         0.000505     -0.000318     -0.002416
      3.53267     -6.11876      0.00000         0.001216     -0.000477     -0.002814
     -3.53267     -6.11876      0.00000        -0.001114      0.000098     -0.003437
     -0.00000     -6.11876      0.00000         0.000218     -0.000746     -0.001691
      1.76633     -3.05938      0.00000         0.000807      0.000840     -0.002649
     -5.29900     -3.05938      0.00000         0.000221     -0.000506     -0.001667
     -1.76634     -3.05938      0.00000        -0.001145      0.000500     -0.004142
     -3.53267     -8.15835     -8.46725         0.004107      0.002269     -0.005507
      0.00000     -8.15835     -8.46725        -0.000605     -0.000659      0.001961
      3.53267     -8.15835     -8.46725        -0.002240      0.001552     -0.001603
     -5.29900     -5.09897     -8.46725        -0.000601     -0.000442      0.000630
     -1.76633     -5.09897     -8.46725         0.000374     -0.000577      0.003137
      1.76634     -5.09897     -8.46725        -0.000155      0.000311      0.002522
     -7.06534     -2.03959     -8.46725         0.001053      0.000314      0.000156
     -3.53267     -2.03959     -8.46725        -0.001352      0.000898      0.000249
      0.00000     -2.03959     -8.46725         0.000423     -0.005963     -0.009234
 -----------------------------------------------------------------------------------
    total drift:                               -0.000108      0.000447     -0.000419
```

## Frequencies at the wave vectors that the supercell holds, in THz

(0.000, −0.333, 0.000): 0.80 0.85 1.00 1.11 1.22 1.23 1.29 1.79 1.82 1.94 2.02 2.26

(−0.333, −0.333, 0.000): 1.04 1.30 1.30 1.55 1.55 1.75 1.97 2.00 2.00 2.06 2.06 2.12
